# A search for the first reaction for S147: Fr5Hg

Its self-consistent runs, the preliminary ones and those for corrections included. Energies and band edges depend on the cutoff and k-points, and different programs and functionals share no zero
| Program | Functional | Cutoff (eV) | Cell | Å³/atom | k-points | Energy (eV) | Pressure (GPa) | Largest force (eV/Å) |
| --- | --- | --- | --- | --- | --- | --- | --- | --- |
| VASP | r2scan+rvv10 (spin) | 500 | Fr2Hg2 | 51.696 | 9 | −222.05722 |  | 0.0359 |
| VASP | r2scan+rvv10 (spin) | 600 | Fr2Hg2 | 48.499 | 13 | −222.12457 | 0.009 | 0.0180 |
| VASP | r2scan+rvv10 (spin) | 500 | Fr2Hg2 | 48.499 | 36 | −222.14881 |  | 0.0487 |
| VASP | r2scan+rvv10 | 500 | Fr2Hg2 | 48.499 | 36 | −222.14882 |  | 0.0493 |
| VASP | r2scan+rvv10 | 600 | Fr2Hg2 | 48.499 | 160 | −222.14703 | 0.008 | 0.0117 |
| VASP | r2scan+rvv10 (spin) | 500 | Fr5Hg6 | 49.144 | 8 | −604.28242 |  | 0.0349 |
| VASP | r2scan+rvv10 | 600 | Fr5Hg6 | 46.005 | 9 | −604.43339 | 0.008 | 0.0056 |
| VASP | r2scan+rvv10 (spin) | 500 | Fr5Hg6 | 46.005 | 18 | −604.28290 |  | 0.0284 |
| VASP | r2scan+rvv10 | 500 | Fr5Hg6 | 46.005 | 18 | −604.28290 |  | 0.0280 |
| VASP | r2scan+rvv10 | 600 | Fr5Hg6 | 46.005 | 33 | −604.29092 | 0.116 | 0.0209 |
| VASP | r2scan+rvv10 (spin) | 500 | Fr15Hg1 | 114.070 | 4 | −976.90122 |  | 0.0145 |
| VASP | r2scan+rvv10 (spin) | 600 | Fr15Hg1 | 103.283 | 4 | −977.01577 | −0.005 | 0.0201 |
| VASP | r2scan+rvv10 (spin) | 600 | Fr15Hg1 | 103.692 | 4 | −977.05297 | 0.003 | 0.0267 |
| VASP | r2scan+rvv10 | 500 | Fr15Hg1 | 103.692 | 6 | −977.13867 |  | 0.0252 |
| VASP | r2scan+rvv10 (spin) | 500 | Fr15Hg1 | 103.692 | 6 | −977.19253 |  | 0.0282 |
| VASP | r2scan+rvv10 (spin) | 600 | Fr15Hg1 | 103.692 | 8 | −977.17676 | 0.003 | 0.0297 |
| VASP | r2scan+rvv10 (spin) | 500 | Fr3Hg4 | 47.810 | 8 | −382.14844 |  | 0.0328 |
| VASP | r2scan+rvv10 | 600 | Fr3Hg4 | 45.212 | 9 | −382.14922 | −0.012 | 0.0159 |
| VASP | r2scan+rvv10 (spin) | 500 | Fr3Hg4 | 45.212 | 21 | −382.12985 |  | 0.0495 |
| VASP | r2scan+rvv10 | 500 | Fr3Hg4 | 45.212 | 21 | −382.12985 |  | 0.0496 |
| VASP | r2scan+rvv10 | 600 | Fr3Hg4 | 45.212 | 40 | −382.14958 | 0.086 | 0.0425 |
| VASP | r2scan+rvv10 (spin) | 500 | Fr12Hg1 | 111.004 | 3 | −791.44458 |  | 0.0209 |
| VASP | r2scan+rvv10 | 600 | Fr12Hg1 | 99.044 | 3 | −791.53409 | 0.007 | 0.0080 |
| VASP | r2scan+rvv10 | 600 | Fr12Hg1 | 99.044 | 7 | −791.51242 | −0.019 | 0.0100 |
| VASP | r2scan+rvv10 (spin) | 500 | Fr8Hg1 | 110.730 | 3 | −544.02886 |  | 0.0257 |
| VASP | r2scan+rvv10 (spin) | 600 | Fr8Hg1 | 96.955 | 6 | −544.09872 | 0.007 | 0.0029 |
| VASP | r2scan+rvv10 | 500 | Fr8Hg1 | 96.955 | 11 | −543.99184 |  | 0.0133 |
| VASP | r2scan+rvv10 (spin) | 500 | Fr8Hg1 | 96.955 | 11 | −544.03030 |  | 0.0153 |
| VASP | r2scan+rvv10 (spin) | 600 | Fr8Hg1 | 96.955 | 15 | −544.02910 | 0.024 | 0.0252 |
| VASP | r2scan+rvv10 (spin) | 600 | Fr8Hg1 | 96.955 | 15 | −544.06703 | −0.014 | 0.0175 |
| VASP | r2scan+rvv10 (spin) | 500 | Fr2Hg4 | 40.159 | 8 | −320.05220 |  | 0.0388 |
| VASP | r2scan+rvv10 | 600 | Fr2Hg4 | 37.866 | 11 | −320.15259 | 0.046 | 0.0025 |
| VASP | r2scan+rvv10 (spin) | 500 | Fr2Hg4 | 37.866 | 24 | −320.11385 |  | 0.0195 |
| VASP | r2scan+rvv10 | 500 | Fr2Hg4 | 37.866 | 24 | −320.11385 |  | 0.0193 |
| VASP | r2scan+rvv10 | 600 | Fr2Hg4 | 37.866 | 51 | −320.16029 | 0.068 | 0.0199 |
| VASP | r2scan+rvv10 (spin) | 500 | Fr6Hg1 | 102.794 | 4 | −420.64041 |  | 0.0206 |
| VASP | r2scan+rvv10 | 600 | Fr6Hg1 | 91.585 | 4 | −420.63710 | −0.001 | 0.0060 |
| VASP | r2scan+rvv10 | 600 | Fr6Hg1 | 91.585 | 18 | −420.56756 | −0.002 | 0.0065 |
| VASP | r2scan+rvv10 (spin) | 500 | Fr4Hg4 | 49.991 | 10 | −444.20758 |  | 0.1300 |
| VASP | r2scan+rvv10 | 600 | Fr4Hg4 | 47.710 | 14 | −444.27914 | 0.031 | 0.0191 |
| VASP | r2scan+rvv10 (spin) | 500 | Fr4Hg4 | 47.710 | 37 | −444.25839 |  | 0.0260 |
| VASP | r2scan+rvv10 | 500 | Fr4Hg4 | 47.710 | 37 | −444.25839 |  | 0.0268 |
| VASP | r2scan+rvv10 | 600 | Fr4Hg4 | 47.710 | 76 | −444.28886 | 0.039 | 0.0253 |
| VASP | r2scan+rvv10 (spin) | 500 | Fr4Hg6 | 43.491 | 8 | −542.12706 |  | 0.0375 |
| VASP | r2scan+rvv10 | 600 | Fr4Hg6 | 40.584 | 8 | −542.30122 | −0.005 | 0.0132 |
| VASP | r2scan+rvv10 | 600 | Fr4Hg6 | 40.957 | 10 | −542.19500 | −0.007 | 0.0071 |
| VASP | r2scan+rvv10 | 600 | Fr4Hg6 | 40.888 | 10 | −542.19518 | 0.007 | 0.0099 |
| VASP | r2scan+rvv10 (spin) | 500 | Fr4Hg6 | 40.888 | 18 | −542.08200 |  | 0.0376 |
| VASP | r2scan+rvv10 | 500 | Fr4Hg6 | 40.888 | 18 | −542.08200 |  | 0.0420 |
| VASP | r2scan+rvv10 | 600 | Fr4Hg6 | 40.888 | 34 | −542.12988 | 0.152 | 0.0350 |
| VASP | r2scan+rvv10 (spin) | 500 | Fr7Hg1 | 99.081 | 4 | −482.02816 |  | 0.0608 |
| VASP | r2scan+rvv10 (spin) | 600 | Fr7Hg1 | 92.888 | 4 | −482.12800 | 0.025 | 0.0172 |
| VASP | r2scan+rvv10 (spin) | 600 | Fr7Hg1 | 92.950 | 4 | −482.12788 | 0.025 | 0.0182 |
| VASP | r2scan+rvv10 | 500 | Fr7Hg1 | 92.950 | 8 | −482.11559 |  | 0.0265 |
| VASP | r2scan+rvv10 (spin) | 500 | Fr7Hg1 | 92.950 | 8 | −482.12687 |  | 0.0216 |
| VASP | r2scan+rvv10 (spin) | 600 | Fr7Hg1 | 92.950 | 12 | −482.13137 | 0.046 | 0.0231 |
| VASP | r2scan+rvv10 (spin) | 500 | Fr5Hg4 | 59.162 | 6 | −505.90488 |  | 0.1305 |
| VASP | r2scan+rvv10 | 600 | Fr5Hg4 | 52.276 | 9 | −506.11732 | 0.002 | 0.0236 |
| VASP | r2scan+rvv10 | 600 | Fr5Hg4 | 52.304 | 9 | −506.11770 | −0.001 | 0.0070 |
| VASP | r2scan+rvv10 (spin) | 500 | Fr5Hg4 | 52.304 | 18 | −506.11391 |  | 0.0322 |
| VASP | r2scan+rvv10 | 500 | Fr5Hg4 | 52.304 | 18 | −506.11391 |  | 0.0320 |
| VASP | r2scan+rvv10 | 600 | Fr5Hg4 | 52.304 | 36 | −506.13261 | 0.030 | 0.0203 |
| VASP | r2scan+rvv10 (spin) | 500 | Fr3Hg2 | 59.649 | 8 | −283.93413 |  | 0.1999 |
| VASP | r2scan+rvv10 | 600 | Fr3Hg2 | 54.178 | 11 | −284.00523 | −0.010 | 0.0056 |
| VASP | r2scan+rvv10 (spin) | 500 | Fr3Hg2 | 54.178 | 24 | −284.00164 |  | 0.0237 |
| VASP | r2scan+rvv10 | 500 | Fr3Hg2 | 54.178 | 24 | −284.00162 |  | 0.0242 |
| VASP | r2scan+rvv10 | 600 | Fr3Hg2 | 54.178 | 38 | −284.02448 | −0.010 | 0.0114 |
| VASP | r2scan+rvv10 (spin) | 500 | Hg10Fr12 | 56.712 | 4 | −1233.90533 |  | 0.1238 |
| VASP | r2scan+rvv10 | 600 | Hg10Fr12 | 51.625 | 6 | −1234.34666 | −0.011 | 0.0134 |
| VASP | r2scan+rvv10 (spin) | 500 | Hg10Fr12 | 51.625 | 12 | −1234.23675 |  | 0.0392 |
| VASP | r2scan+rvv10 | 500 | Hg10Fr12 | 51.625 | 12 | −1234.23675 |  | 0.0398 |
| VASP | r2scan+rvv10 | 600 | Hg10Fr12 | 51.625 | 12 | −1234.28630 | 0.009 | 0.0485 |
| VASP | r2scan+rvv10 (spin) | 500 | Fr4Hg2 | 72.724 | 10 | −345.94769 |  | 0.1156 |
| VASP | r2scan+rvv10 | 600 | Fr4Hg2 | 64.646 | 13 | −346.12334 | 0.015 | 0.0140 |
| VASP | r2scan+rvv10 | 600 | Fr4Hg2 | 64.510 | 13 | −346.12353 | 0.007 | 0.0133 |
| VASP | r2scan+rvv10 (spin) | 500 | Fr4Hg2 | 64.510 | 37 | −346.05691 |  | 0.0256 |
| VASP | r2scan+rvv10 | 500 | Fr4Hg2 | 64.510 | 37 | −346.05540 |  | 0.0254 |
| VASP | r2scan+rvv10 | 600 | Fr4Hg2 | 64.510 | 74 | −346.07453 | 0.051 | 0.0136 |
| VASP | r2scan+rvv10 (spin) | 500 | Al10O16 | 9.125 | 8 | −240.58110 |  | 0.3450 |
| VASP | r2scan+rvv10 (spin) | 600 | Al10O16 | 9.067 | 8 | −240.60409 | 0.070 | 0.0062 |
| VASP | r2scan+rvv10 | 500 | Al10O16 | 9.067 | 10 | −240.20854 |  | 0.4591 |
| VASP | r2scan+rvv10 (spin) | 500 | Al10O16 | 9.067 | 10 | −240.61187 |  | 0.0062 |
| VASP | r2scan+rvv10 (spin) | 500 | Al10O16 | 9.067 | 10 | −240.59540 |  | 0.0713 |
| VASP | r2scan+rvv10 (spin) | 500 | Al10O16 | 9.067 | 18 | −240.59589 |  | 0.0715 |
| VASP | r2scan+rvv10 (spin) | 600 | Al10O16 | 9.067 | 24 | −240.60616 | 0.078 | 0.0064 |
| VASP | r2scan+rvv10 (spin) | 500 | Al4O6 | 8.514 | 13 | −95.09788 |  | 0.0294 |
| VASP | r2scan+rvv10 | 600 | Al4O6 | 8.441 | 10 | −95.10422 | 0.030 | 0.0027 |
| VASP | r2scan+rvv10 | 600 | Al4O6 | 8.441 | 32 | −95.10554 | 0.064 | 0.0028 |
| VASP | r2scan+rvv10 (spin) | 500 | Al4O6 | 9.364 | 20 | −94.79500 |  | 0.0631 |
| VASP | r2scan+rvv10 | 600 | Al4O6 | 9.300 | 13 | −94.79479 | 0.026 | 0.0050 |
| VASP | r2scan+rvv10 | 600 | Al4O6 | 9.300 | 69 | −94.79678 | 0.013 | 0.0050 |
| VASP | r2scan+rvv10 (spin) | 500 | Al16O24 | 8.998 | 8 | −379.15759 |  | 0.0680 |
| VASP | r2scan+rvv10 | 600 | Al16O24 | 8.921 | 6 | −379.18509 | −0.019 | 0.0153 |
| VASP | r2scan+rvv10 | 600 | Al16O24 | 8.921 | 18 | −379.18873 | 0.033 | 0.0154 |
| VASP | r2scan+rvv10 (spin) | 500 | Fr2Al2O4 | 17.506 | 8 | −182.41941 |  | 0.0000 |
| VASP | r2scan+rvv10 | 600 | Fr2Al2O4 | 17.039 | 4 | −182.43635 | 0.041 | 0.0000 |
| VASP | r2scan+rvv10 | 600 | Fr2Al2O4 | 17.039 | 10 | −182.43914 | 0.009 | 0.0000 |
| VASP | r2scan+rvv10 (spin) | 500 | Fr3Al9 | 28.988 | 5 | −245.37323 |  | 0.2800 |
| VASP | r2scan+rvv10 | 600 | Fr3Al9 | 28.377 | 5 | −245.41772 | 0.005 | 0.0067 |
| VASP | r2scan+rvv10 | 600 | Fr3Al9 | 28.377 | 12 | −245.33267 | 0.008 | 0.0809 |
| VASP | r2scan+rvv10 (spin) | 500 | Fr4Al4O8 | 17.506 | 10 | −364.83150 |  | 0.0081 |
| VASP | r2scan+rvv10 | 600 | Fr4Al4O8 | 17.054 | 8 | −364.87602 | −0.086 | 0.0238 |
| VASP | r2scan+rvv10 | 600 | Fr4Al4O8 | 17.054 | 20 | −364.87833 | −0.084 | 0.0237 |
| VASP | r2scan+rvv10 (spin) | 500 | Fr4Al6 | 36.737 | 5 | −287.49707 |  | 0.3565 |
| VASP | r2scan+rvv10 | 600 | Fr4Al6 | 35.418 | 8 | −287.53340 | −0.000 | 0.0174 |
| VASP | r2scan+rvv10 | 600 | Fr4Al6 | 35.418 | 20 | −287.57468 | 0.100 | 0.0786 |
| VASP | r2scan+rvv10 (spin) | 500 | Fr4Hg2 | 80.019 | 7 | −345.79209 |  | 0.1066 |
| VASP | r2scan+rvv10 (spin) | 600 | Fr4Hg2 | 70.118 | 9 | −345.82592 | −0.013 | 0.0123 |
| VASP | r2scan+rvv10 (spin) | 600 | Fr4Hg2 | 69.569 | 9 | −345.82698 | −0.003 | 0.0120 |
| VASP | r2scan+rvv10 (spin) | 500 | Fr4Hg2 | 69.569 | 20 | −345.82169 |  | 0.0683 |
| VASP | r2scan+rvv10 | 500 | Fr4Hg2 | 69.569 | 20 | −345.81409 |  | 0.0553 |
| VASP | r2scan+rvv10 (spin) | 600 | Fr4Hg2 | 69.569 | 39 | −345.84952 | 0.019 | 0.0662 |
